# Excerpts of the magnetic runs: NaFeCuO2 (part 2 of 5)

These runs are our DFT code's, and start from VASP's structure. Unless another functional is named they are based on r²SCAN, with a Hubbard U where the polymorph has one.

The nominal charges in NaFeCuO2 are Na +1, Fe +2, Cu +1 and O -2.

Peaks in that Monte Carlo, polymorph S7
spins  peak of m's variance (K)  maximum of smoothed C (K)  its height (k_B a spin)
480    6.35                      34.8                       1.35
672    12.17                     32.4                       1.29
3840   20.07                     34.8                       1.35
peak of m's variance for 8 sets of couplings drawn from the fit's errors, each cooled through half as many temperatures, 480 spins (K): 18.4, 9.13, 12.25, 15.63, 32.01, 31.04, 32.23, 18.09
their standard deviation (K): 9.33
m at the lowest temperature (2 K), from the smallest cell to the largest: 0.957, 0.952, 0.937
the largest cell's strongest wavevector at the 31 temperatures below the peak: 0 0 0 at 22; 0 0.25 0 at 9
its highest m there: 0.937

The lowest order after its own relaxation in r²SCAN+U+D4, polymorph S7
state         atoms  volume (Å³ an atom)  space group  E (eV)         gap (eV)  moments (μB)
lowest order  60     12.004               Cm           -164912.67716  0.0       O |m| 0.26 to 0.30 Fe |m| 4.02 to 4.07


Our DFT code, the lowest of the runs with spin–orbit coupling, polymorph S7. Fully relativistic potentials give this energy a zero of its own.
Magnetization: |M| = 59.5678 μB,  M = (+57.4648, -0.0238, +15.6881) μB
E sigma→0 (E₀):  -164871.229099 eV
--- Hubbard shell moments (per corrected site; Tr N in electrons; μ in μ_B) ---
  shell 0 (Fe): Tr N=5.7201  μ_S=(+4.0924, -0.0017, +1.1174)  μ_L=(+0.0126, +0.0000, +0.0034)  μ=(+4.1050, -0.0017, +1.1208)
  shell 1 (Fe): Tr N=5.7347  μ_S=(+4.0778, -0.0017, +1.1134)  μ_L=(+0.0150, -0.0000, +0.0041)  μ=(+4.0928, -0.0017, +1.1175)
  shell 2 (Fe): Tr N=5.7250  μ_S=(+4.0880, -0.0017, +1.1162)  μ_L=(+0.0124, -0.0000, +0.0034)  μ=(+4.1004, -0.0017, +1.1196)
  shell 3 (Fe): Tr N=5.7220  μ_S=(+4.0905, -0.0017, +1.1169)  μ_L=(+0.0124, -0.0000, +0.0034)  μ=(+4.1029, -0.0017, +1.1203)
  shell 4 (Fe): Tr N=5.7256  μ_S=(+4.0853, -0.0017, +1.1155)  μ_L=(+0.0131, -0.0000, +0.0039)  μ=(+4.0984, -0.0017, +1.1194)
  (the other shells' lines are left out)



On the structure relaxed in HSE06+D4, polymorph S7 (60 atoms, Cm, 11.882 Å³ an atom). The gaps are between the points of a coarse k-mesh, and so are upper limits
method and order        E (eV)         gap (eV)  net moment (μB)  moments (μB)
HSE06+D4, lowest order  -164714.60714  0.0       59.5             O |m| 0.28 to 0.33 Fe |m| 4.00 to 4.05

The lowest order's own cell after that relaxation, and its moments over 0.3 μB, polymorph S7
a =  -0.0004  -3.0077  -0.0001  (Å; length 3.008)
b = -15.2646   1.5016  -0.0124  (Å; length 15.338)
c =   1.8570  -0.0001 -15.5262  (Å; length 15.637)
element  fractional position   moment (μB)
O        0.4544 0.9100 0.6845  +0.32
O        0.0618 0.1253 0.9873  +0.32
O        0.8833 0.7675 0.7288  +0.30
O        0.9586 0.9184 0.8512  +0.32
O        0.0595 0.1210 0.6550  +0.32
O        0.6311 0.2646 0.6126  +0.30
O        0.3901 0.7811 0.8940  +0.33
O        0.9518 0.9047 0.5188  +0.32
O        0.5620 0.1257 0.8216  +0.32
O        0.9557 0.9126 0.1876  +0.32
O        0.5571 0.1160 0.4889  +0.32
O        0.1271 0.2566 0.4488  +0.33
O        0.3859 0.7724 0.2236  +0.31
O        0.4532 0.9075 0.3541  +0.32
O        0.5604 0.1224 0.1544  +0.32
O        0.1299 0.2618 0.1167  +0.31
O        0.4592 0.9195 0.0213  +0.32
O        0.0577 0.1170 0.3209  +0.32
Fe       0.9180 0.8369 0.6237  +4.05
Fe       0.0967 0.1952 0.8870  +4.01
Fe       0.4217 0.8445 0.7912  +4.00
Fe       0.0934 0.1889 0.5494  +4.01
Fe       0.9243 0.8496 0.9581  +4.02
Fe       0.5955 0.1930 0.7167  +4.05
Fe       0.4204 0.8418 0.1217  +4.02
Fe       0.5929 0.1878 0.3837  +4.02
Fe       0.9183 0.8375 0.2871  +4.02
Fe       0.5973 0.1964 0.0536  +4.02
Fe       0.4173 0.8356 0.4535  +4.02
Fe       0.0958 0.1933 0.2195  +4.03

Starting structure, polymorph S10, as r²SCAN+rVV10 relaxed it
atoms  volume (Å³ an atom)
60     11.530

Our DFT code, linear response in r²SCAN+U, polymorph S10, in a first state, with U in = Fe 4.0 eV, cell repeated 1×1×1
Crystal: 60 atoms, lattice volume = 691.824 Å³
The response gave no U.

Mean energy of the shell's filled levels (eV), polymorph S10, and the U at which r²SCAN+U meets HSE06: U in + (HSE06 − at U in) / (at U in + 1 − at U in)
element  measured from                      HSE06   at U in  at U in + 1  U (eV)
Fe       the mean of the filled O p levels  -2.294  -3.469   -4.131       2.23

Our DFT code, linear response in r²SCAN+U, polymorph S10, in the lowest state of an earlier search, with U in = Fe 2.23 eV, cell repeated 1×1×1
Crystal: 60 atoms, lattice volume = 691.824 Å³
Fe (atom 36 and its equivalents): n₀ = 5.8527, χ₀ = -0.4922 eV⁻¹, χ = -0.1418 eV⁻¹, U = 5.013 eV
Fe (atom 37 and its equivalents): n₀ = 5.8122, χ₀ = -0.2732 eV⁻¹, χ = -0.1203 eV⁻¹, U = 4.649 eV
Fe (atom 38 and its equivalents): n₀ = 5.8283, χ₀ = -0.4665 eV⁻¹, χ = -0.1300 eV⁻¹, U = 5.539 eV
Fe (atom 39 and its equivalents): n₀ = 5.8628, χ₀ = -0.8829 eV⁻¹, χ = -0.1517 eV⁻¹, U = 5.481 eV
Fe (atom 40 and its equivalents): n₀ = 5.8151, χ₀ = -0.4083 eV⁻¹, χ = -0.1287 eV⁻¹, U = 5.258 eV
Fe (atom 41 and its equivalents): n₀ = 5.8159, χ₀ = -0.3008 eV⁻¹, χ = -0.1240 eV⁻¹, U = 4.743 eV
Fe (atom 42 and its equivalents): n₀ = 5.8032, χ₀ = -0.3304 eV⁻¹, χ = -0.1239 eV⁻¹, U = 5.020 eV
Fe (atom 43 and its equivalents): n₀ = 5.8765, χ₀ = -0.5491 eV⁻¹, χ = -0.1454 eV⁻¹, U = 5.072 eV
(the other sites' lines are left out, though they count in each element's mean)

Our DFT code, linear response in r²SCAN+U, polymorph S10, in the lowest state of the search below, with U in = Fe 5.12 eV, cell repeated 1×1×1
Crystal: 60 atoms, lattice volume = 691.824 Å³
Fe (atom 36 and its equivalents): n₀ = 5.8300, χ₀ = -0.6436 eV⁻¹, χ = -0.1053 eV⁻¹, U = 7.955 eV
Fe (atom 37 and its equivalents): n₀ = 5.7218, χ₀ = -0.1992 eV⁻¹, χ = -0.1068 eV⁻¹, U = 4.346 eV
Fe (atom 38 and its equivalents): n₀ = 5.7074, χ₀ = -0.4782 eV⁻¹, χ = -0.1088 eV⁻¹, U = 7.091 eV
Fe (atom 39 and its equivalents): n₀ = 5.7367, χ₀ = -0.3606 eV⁻¹, χ = -0.1225 eV⁻¹, U = 5.379 eV
Fe (atom 40 and its equivalents): n₀ = 5.7118, χ₀ = -0.2540 eV⁻¹, χ = -0.1059 eV⁻¹, U = 5.496 eV
Fe (atom 41 and its equivalents): n₀ = 5.7262, χ₀ = -0.2201 eV⁻¹, χ = -0.1111 eV⁻¹, U = 4.463 eV
Fe (atom 42 and its equivalents): n₀ = 5.7115, χ₀ = -0.2135 eV⁻¹, χ = -0.1074 eV⁻¹, U = 4.624 eV
Fe (atom 43 and its equivalents): n₀ = 5.7372, χ₀ = -0.9588 eV⁻¹, χ = -0.1322 eV⁻¹, U = 6.523 eV
(the other sites' lines are left out, though they count in each element's mean)



Occupation-matrix control in r²SCAN+U, polymorph S10, Fe with 6 electrons: 9 of 9 starts converged (the shell has 5 high-spin fillings), and the lowest 9 are listed
start                         above lowest (eV an ion)  gap (eV)  moments (μB)
↑ z2 xz yz x2-y2 xy, ↓ z2     0.0000                    0.00      O |m| 0.23 to 0.28 Fe |m| 3.92 to 4.07
↑ z2 xz yz x2-y2 xy, ↓ x2-y2  0.0056                    0.00      O |m| 0.23 to 0.29 Fe |m| 3.92 to 4.07
↑ z2 xz yz x2-y2 xy, ↓ xz     0.6630                    0.00      O |m| 0.01 to 0.23 Fe |m| 3.12 to 4.08
↑ z2 xz yz x2-y2 xy, ↓ yz     0.7441                    0.00      O |m| 0.06 to 0.23 Fe |m| 3.13 to 3.25
↑ z2 xz yz x2-y2 xy, ↓ xy     0.7584                    0.00      O |m| 0.08 to 0.20 Fe |m| 3.10 to 3.24
↑ z2 xz yz xy, ↓ xz xy        1.3973                    0.00      O |m| 0.08 to 0.16 Fe |m| 1.07 to 1.60
↑ z2 xz yz xy, ↓ yz xy        1.3974                    0.00      O |m| 0.08 to 0.16 Fe |m| 1.07 to 1.60
↑ xz yz xy, ↓ xz yz xy        1.4317                    0.00      O |m| 0.03 to 0.15 Fe |m| 0.36 to 1.50
↑ z2 xz xy, ↓ z2 xz xy        1.4334                    0.00      O |m| 0.02 to 0.14 Fe |m| 0.02 to 1.12

The routes to the ground state at that U, polymorph S10. Each is named for its start, which the run is free to leave. The fillings tried have the nominal charge's count of electrons, or one within an electron of it. Where none of them beat the state that the search began with, an element's lowest filling is that state's
route                          E (eV)         gap (eV)  moments (μB)
lowest of all                  -164904.19756  0.0       O |m| 0.23 to 0.28 Fe |m| 3.92 to 4.07
each element's lowest filling  -164904.16951  0.0       O |m| 0.23 to 0.29 Fe |m| 3.91 to 4.07
Our code's search              -164904.18218  0.0       O |m| 0.18 to 0.29 Fe |m| 3.64 to 4.07
U-ramping                      not converged            none

The state that goes on, after relaxation of the cell and atoms in r²SCAN+U+D4, polymorph S10
state      atoms  volume (Å³ an atom)  space group  E (eV)         gap (eV)  moments (μB)
filling 1  60     11.83                P1           -164910.03607  0.0       O |m| 0.17 to 0.29 Fe |m| 3.49 to 4.08

The primitive cell to which the supercells and wavevectors below refer, and its spins, polymorph S10
a =  -0.0014  -3.0150   0.0036  (Å; length 3.015)
b = -14.9801  -0.0071   0.0667  (Å; length 14.980)
c =   2.2547   0.0197 -15.7264  (Å; length 15.887)
element  fractional position   moment (μB)
Fe       0.0016 0.9040 0.2957  +4.08
Fe       0.9989 0.2495 0.8970  +4.05
Fe       0.4999 0.9002 0.4614  +4.07
Fe       0.9911 0.2647 0.5657  +4.05
Fe       0.9995 0.8971 0.6271  +4.08
Fe       0.4947 0.2541 0.7319  +4.06
Fe       0.5004 0.8952 0.7926  +4.07
Fe       0.4965 0.2674 0.4023  +3.49
Fe       0.0016 0.8958 0.9601  +4.07
Fe       0.5027 0.2508 0.0626  +4.06
Fe       0.5023 0.9015 0.1275  +4.06
Fe       0.0047 0.2593 0.2327  +4.01

Collinear spin orders in r²SCAN+U, polymorph S10: the lowest 14 of 33, each against parallel spins in its own supercell (rows of the matrix on the primitive cell)
supercell    spins                     above parallel (meV a primitive cell)  gap (eV)
100/020/001  ddddddududdddddddddddddd  16.156                                 0.00
100/010/001  uuuduuuduuud              17.024                                 0.00
100/010/001  udududududud              22.346                                 0.00
100/010/001  uudddddduuuu              28.857                                 0.00
100/010/001  uduuudduddud              41.240                                 0.00
100/010/001  udududdddduu              44.639                                 0.00
100/020/001  ddddududuuduuududududddd  45.359                                 0.00
100/010/001  udududuududu              51.614                                 0.00
100/010/001  uuuddudddudu              52.339                                 0.00
100/010/001  uuuuuuddddud              59.557                                 0.00
100/010/001  uddudddudduu              61.744                                 0.00
100/010/001  uududduuuuuu              63.885                                 0.00
100/010/001  uuuddudddudd              65.276                                 0.00
100/010/001  uddddudddduu              83.323                                 0.00

The order that is called the lowest from here on, polymorph S10
uuuuuuuuuuuu in 100/010/001

Heisenberg fit, E = −Σ J s·s′ over pairs of unit spins within 10.0 Å, polymorph S10: 33 orders, rms energy 122.215 meV, rms miss of an order that is left out 13.628 meV
pair   distance (Å)  pairs a cell  J (meV)         error (meV)
Fe–Fe  3.00–3.09     36            4.562           0.244
Fe–Fe  5.20–5.37     36            -0.171          0.248
Fe–Fe  5.48–5.67     15            0.292           0.268
Fe–Fe  5.68–5.73     3             not determined
Fe–Fe  6.03–6.17     36            -0.572          0.168
Fe–Fe  6.25–6.44     13            not determined
Fe–Fe  6.46–6.49     5             not determined
Fe–Fe  6.96–7.15     31            not determined
Fe–Fe  7.16–7.20     5             not determined
Fe–Fe  7.95–8.14     73            not determined
Fe–Fe  8.15–8.35     30            not determined
Fe–Fe  8.35–8.44     5             not determined
Fe–Fe  8.71–8.87     16            not determined
Fe–Fe  8.93–9.12     20            not determined
Fe–Fe  9.13–9.32     41            not determined
Fe–Fe  9.33–9.51     16            not determined
Fe–Fe  9.56–9.73     7             not determined
Fe–Fe  9.84–9.98     10            not determined

Our DFT code, HSE06, polymorph S10, the lowest order, run in supercell 100/020/001
Crystal: 120 atoms, lattice volume = 1419.639 Å³
Magnetization: 117.0000 μB (730.5000 up, 613.5000 down)
Absolute magnetization: 119.2959 μB (∫|ρ↑−ρ↓|, with the PAW one-centre terms)
E sigma→0 (E₀):  -329405.589924 eV

Our DFT code, HSE06, polymorph S10, a rival (ddddddududdddddddddddddd in 100/020/001), run in supercell 100/020/001
Crystal: 120 atoms, lattice volume = 1419.639 Å³
Magnetization: -97.0000 μB (623.5000 up, 720.5000 down)
Absolute magnetization: 118.3680 μB (∫|ρ↑−ρ↓|, with the PAW one-centre terms)
E sigma→0 (E₀):  -329405.575480 eV


Classical Monte Carlo on the fitted couplings, without anisotropy, polymorph S10. Those that aren't determined keep the damped fit's own values. The order parameter m is the root of the spins' share in their strongest wavevector, and the other columns are the largest cell's. χ is from the net moment's mean square with nothing subtracted, so in a cell with a net moment it grows with the cell
T (K)  m, 480 spins  m, 672 spins  m, 3840 spins  C (k_B a spin)  χ (μB/T a spin)  net moment / saturation  wavevector
5.22   0.817         0.897         0.722          1.09            842              0.563                    0 0.25 0
6.92   0.861         0.917         0.635          1.02            737              0.606                    0 0 0
9.19   0.786         0.890         0.680          0.99            463              0.553                    0 0.25 0
11.4   0.764         0.786         0.647          0.88            514              0.646                    0 0 0
15.1   0.794         0.755         0.624          1.01            275              0.539                    0 0.25 0
20     0.756         0.726         0.643          0.96            85               0.348                    0 0.25 0
24.8   0.708         0.648         0.552          1.00            77.3             0.370                    0 0.25 0
32.8   0.593         0.622         0.477          1.11            63.4             0.369                    0 0.25 0
43.6   0.497         0.485         0.339          1.69            8.4              0.156                    0 0.25 0
53.9   0.350         0.318         0.166          1.29            1.22             0.064                    0 0.25 0
71.5   0.311         0.278         0.131          0.68            0.319            0.037                    0 0.25 0.75
88.4   0.296         0.262         0.120          0.51            0.173            0.031                    0 0.25 0.5

Peaks in that Monte Carlo, polymorph S10
spins  peak of m's variance (K)  maximum of smoothed C (K)  its height (k_B a spin)
480    5.51                      46.8                       1.80
672    16.04                     46.8                       1.65
3840   17.3                      43.6                       1.64
peak of m's variance for 8 sets of couplings drawn from the fit's errors, each cooled through half as many temperatures, 480 spins (K): 20.47, 16.63, 35.69, 27.18, 13.9, 16.88, 6.18, 13.16
their standard deviation (K): 9.12
m at the lowest temperature (2 K), from the smallest cell to the largest: 0.965, 0.910, 0.841
the largest cell's strongest wavevector at the 30 temperatures below the peak: 0 0.25 0 at 18; 0 0 0 at 12
its highest m there: 0.843
changes of that wavevector where m > 0.7: 3.18–3.93 K, [0.0, 0.0, 0.0] to [0.0, 0.25, 0.0]; 6.45–7.98 K, [0.0, 0.25, 0.0] to [0.0, 0.0, 0.0]; 7.98–9.86 K, [0.0, 0.0, 0.0] to [0.0, 0.25, 0.0]; 10.59–13.09 K, [0.0, 0.25, 0.0] to [0.0, 0.0, 0.0]
m stays large well above the peak of its variance, so that peak may lie below the temperature at which the order is lost

The lowest order after its own relaxation in r²SCAN+U+D4, polymorph S10
state         atoms  volume (Å³ an atom)  space group  E (eV)         gap (eV)  moments (μB)
lowest order  60     11.83                P1           -164910.03607  0.0       O |m| 0.17 to 0.29 Fe |m| 3.49 to 4.08


Our DFT code, the lowest of the runs with spin–orbit coupling, polymorph S10. Fully relativistic potentials give this energy a zero of its own.
Magnetization: |M| = 58.4692 μB,  M = (+56.5891, -2.4091, -14.5092) μB
E sigma→0 (E₀):  -164868.058006 eV
--- Hubbard shell moments (per corrected site; Tr N in electrons; μ in μ_B) ---
  shell 0 (Fe): Tr N=5.6949  μ_S=(+4.1300, -0.1758, -1.0587)  μ_L=(+0.0126, -0.0005, -0.0030)  μ=(+4.1426, -0.1763, -1.0618)
  shell 1 (Fe): Tr N=5.7012  μ_S=(+4.1203, -0.1754, -1.0563)  μ_L=(+0.0134, -0.0005, -0.0030)  μ=(+4.1337, -0.1759, -1.0593)
  shell 2 (Fe): Tr N=5.6948  μ_S=(+4.1300, -0.1758, -1.0587)  μ_L=(+0.0129, -0.0005, -0.0032)  μ=(+4.1428, -0.1763, -1.0619)
  shell 3 (Fe): Tr N=5.6958  μ_S=(+4.1259, -0.1756, -1.0577)  μ_L=(+0.0127, -0.0005, -0.0024)  μ=(+4.1386, -0.1761, -1.0601)
  shell 4 (Fe): Tr N=5.6971  μ_S=(+4.1276, -0.1757, -1.0581)  μ_L=(+0.0129, -0.0005, -0.0031)  μ=(+4.1405, -0.1762, -1.0612)
  (the other shells' lines are left out)



On the structure relaxed in HSE06+D4, polymorph S10 (60 atoms, P1, 11.078 Å³ an atom). The gaps are between the points of a coarse k-mesh, and so are upper limits
method and order        E (eV)         gap (eV)  net moment (μB)  moments (μB)
HSE06+D4, lowest order  -164711.25051  0.0       59.0             O |m| 0.27 to 0.32 Fe |m| 3.93 to 4.02
runs in which some moments turned over or changed size, to under a third, and which so ended in another state than they started in: that relaxation

The lowest order's own cell after that relaxation, and its moments over 0.3 μB, polymorph S10. Some moments turned over or were lost in that relaxation, so this is no longer the lowest order
a =  -0.0485  -2.9388  -0.0035  (Å; length 2.939)
b = -15.0580  -0.2403   0.2432  (Å; length 15.062)
c =   2.4550   0.0181 -15.0643  (Å; length 15.263)
element  fractional position   moment (μB)
O        0.4973 0.1900 0.5015  +0.30
Fe       0.0350 0.9072 0.2879  +0.93
Fe       0.9897 0.2470 0.9022  +0.92
Fe       0.5323 0.9036 0.4512  +0.94
Fe       0.9862 0.2599 0.5759  +3.99
Fe       0.0373 0.8992 0.6182  +4.01
Fe       0.4874 0.2512 0.7402  +0.94
Fe       0.5476 0.9013 0.7853  +0.94
Fe       0.4873 0.2652 0.4033  +4.02
Fe       0.0618 0.8984 0.9530  +4.01
Fe       0.4916 0.2480 0.0656  +0.92
Fe       0.5556 0.9044 0.1228  +0.93
Fe       0.9903 0.2577 0.2320  +0.93

Starting structure, polymorph S2, as r²SCAN+rVV10 relaxed it
atoms  volume (Å³ an atom)
60     11.821

Our DFT code, linear response in r²SCAN+U, polymorph S2, in a first state, with U in = Fe 4.0 eV, cell repeated 1×1×1
Crystal: 60 atoms, lattice volume = 709.260 Å³
Fe (atom 36 and its equivalents): n₀ = 5.8119, χ₀ = -1.0679 eV⁻¹, χ = -0.1441 eV⁻¹, U = 6.008 eV
Fe (atom 37 and its equivalents): n₀ = 5.7431, χ₀ = -0.1965 eV⁻¹, χ = -0.1082 eV⁻¹, U = 4.151 eV
Fe (atom 38 and its equivalents): n₀ = 5.7414, χ₀ = -0.2002 eV⁻¹, χ = -0.1098 eV⁻¹, U = 4.106 eV
Fe (atom 39 and its equivalents): n₀ = 5.7432, χ₀ = -0.1976 eV⁻¹, χ = -0.1089 eV⁻¹, U = 4.124 eV
Fe (atom 40 and its equivalents): n₀ = 5.7423, χ₀ = -0.1774 eV⁻¹, χ = -0.1052 eV⁻¹, U = 3.865 eV
Fe (atom 41 and its equivalents): n₀ = 5.7436, χ₀ = -0.2055 eV⁻¹, χ = -0.1101 eV⁻¹, U = 4.216 eV
Fe (atom 42 and its equivalents): n₀ = 5.7404, χ₀ = -0.1882 eV⁻¹, χ = -0.1072 eV⁻¹, U = 4.017 eV
Fe (atom 43 and its equivalents): n₀ = 5.7299, χ₀ = -0.1740 eV⁻¹, χ = -0.1046 eV⁻¹, U = 3.810 eV
(the other sites' lines are left out, though they count in each element's mean)

Our DFT code, linear response in r²SCAN+U, polymorph S2, in the lowest state of an earlier search, with U in = Fe 4.27 eV, cell repeated 1×1×1
Crystal: 60 atoms, lattice volume = 709.260 Å³
The response gave no U.

Mean energy of the shell's filled levels (eV), polymorph S2, and the U at which r²SCAN+U meets HSE06: U in + (HSE06 − at U in) / (at U in + 1 − at U in)
element  measured from                      HSE06   at U in  at U in + 1  U (eV)
Fe       the mean of the filled O p levels  -2.518  -3.829   -4.524       2.38

Our DFT code, linear response in r²SCAN+U, polymorph S2, in the lowest state of an earlier search, with U in = Fe 2.38 eV, cell repeated 1×1×1
Crystal: 60 atoms, lattice volume = 709.260 Å³
Fe (atom 36 and its equivalents): n₀ = 5.8386, χ₀ = -0.8014 eV⁻¹, χ = -0.1517 eV⁻¹, U = 5.371 eV
Fe (atom 37 and its equivalents): n₀ = 5.7969, χ₀ = -0.2348 eV⁻¹, χ = -0.1158 eV⁻¹, U = 4.376 eV
Fe (atom 38 and its equivalents): n₀ = 5.8016, χ₀ = -0.4026 eV⁻¹, χ = -0.1304 eV⁻¹, U = 5.180 eV
Fe (atom 39 and its equivalents): n₀ = 5.7974, χ₀ = -0.2448 eV⁻¹, χ = -0.1171 eV⁻¹, U = 4.450 eV
Fe (atom 40 and its equivalents): n₀ = 5.7949, χ₀ = -0.2188 eV⁻¹, χ = -0.1135 eV⁻¹, U = 4.234 eV
Fe (atom 41 and its equivalents): n₀ = 5.8008, χ₀ = -0.2650 eV⁻¹, χ = -0.1195 eV⁻¹, U = 4.592 eV
Fe (atom 42 and its equivalents): n₀ = 5.7936, χ₀ = -0.2237 eV⁻¹, χ = -0.1145 eV⁻¹, U = 4.260 eV
Fe (atom 43 and its equivalents): n₀ = 5.7809, χ₀ = -0.1906 eV⁻¹, χ = -0.1099 eV⁻¹, U = 3.852 eV
(the other sites' lines are left out, though they count in each element's mean)

Our DFT code, linear response in r²SCAN+U, polymorph S2, in the lowest state of the search below, with U in = Fe 4.54 eV, cell repeated 1×1×1
Crystal: 60 atoms, lattice volume = 709.260 Å³
Fe (atom 36 and its equivalents): n₀ = 5.7325, χ₀ = -0.5889 eV⁻¹, χ = -0.1336 eV⁻¹, U = 5.782 eV
Fe (atom 37 and its equivalents): n₀ = 5.7267, χ₀ = -0.1907 eV⁻¹, χ = -0.1084 eV⁻¹, U = 3.983 eV
Fe (atom 38 and its equivalents): n₀ = 5.7250, χ₀ = -0.3302 eV⁻¹, χ = -0.1085 eV⁻¹, U = 6.171 eV
Fe (atom 39 and its equivalents): n₀ = 5.7268, χ₀ = -0.1937 eV⁻¹, χ = -0.1095 eV⁻¹, U = 3.974 eV
Fe (atom 40 and its equivalents): n₀ = 5.7268, χ₀ = -0.1744 eV⁻¹, χ = -0.1056 eV⁻¹, U = 3.735 eV
Fe (atom 41 and its equivalents): n₀ = 5.7273, χ₀ = -0.2008 eV⁻¹, χ = -0.1107 eV⁻¹, U = 4.055 eV
Fe (atom 42 and its equivalents): n₀ = 5.7247, χ₀ = -0.1864 eV⁻¹, χ = -0.1078 eV⁻¹, U = 3.915 eV
Fe (atom 43 and its equivalents): n₀ = 5.7130, χ₀ = -0.1688 eV⁻¹, χ = -0.1061 eV⁻¹, U = 3.498 eV
(the other sites' lines are left out, though they count in each element's mean)



Occupation-matrix control in r²SCAN+U, polymorph S2, Fe with 6 electrons: 9 of 9 starts converged (the shell has 5 high-spin fillings), and the lowest 9 are listed
start                         above lowest (eV an ion)  gap (eV)  moments (μB)
↑ z2 xz yz x2-y2 xy, ↓ z2     0.0000                    0.00      O |m| 0.25 to 0.31 Fe |m| 4.04 to 4.06
↑ z2 xz yz x2-y2 xy, ↓ x2-y2  0.0000                    0.00      O |m| 0.25 to 0.31 Fe |m| 4.04 to 4.06
↑ z2 xz yz x2-y2 xy, ↓ xz     0.7572                    0.00      O |m| 0.04 to 0.28 Fe |m| 2.99 to 4.05
↑ z2 xz yz x2-y2 xy, ↓ yz     0.9040                    0.00      O |m| 0.04 to 0.24 Fe |m| 2.99 to 3.18
↑ z2 xz yz x2-y2 xy, ↓ xy     0.9172                    0.00      O |m| 0.08 to 0.16 Fe |m| 2.99 to 3.15
↑ z2 xz yz xy, ↓ yz xy        1.3592                    0.00      O |m| 0.07 to 0.14 Fe |m| 1.03 to 1.42
↑ z2 xz yz xy, ↓ xz xy        1.3593                    0.00      O |m| 0.07 to 0.14 Fe |m| 1.03 to 1.42
↑ z2 xz xy, ↓ z2 xz xy        1.3644                    0.00      O |m| 0.01 to 0.14 Fe |m| 1.02 to 1.43
↑ xz yz xy, ↓ xz yz xy        1.3650                    0.00      O |m| 0.07 to 0.14 Fe |m| 1.02 to 1.42

Our DFT code, U-ramping in r²SCAN+U, polymorph S2 (some columns)
ramp step   1: up U = 0.0000 eV  F+E_penalty+E_count = -164925.20197135 eV  (n_scf = 43, accepted)
ramp step   2: up U = 0.2500 eV  F+E_penalty+E_count = -164924.11076304 eV  (n_scf = 20, accepted)
ramp step   3: up U = 0.5000 eV  F+E_penalty+E_count = -164923.03058301 eV  (n_scf = 20, accepted)
ramp step   4: up U = 1.0000 eV  F+E_penalty+E_count = -164920.90299209 eV  (n_scf = 23, accepted)
ramp step   5: up U = 1.5000 eV  F+E_penalty+E_count = -164918.81846409 eV  (n_scf = 23, accepted)
ramp step   6: up U = 2.2500 eV  F+E_penalty+E_count = -164915.77080971 eV  (n_scf = 35, accepted)
ramp step   7: up U = 3.0000 eV  F+E_penalty+E_count = -164912.81625119 eV  (n_scf = 42, accepted)
ramp step   8: up U = 3.7500 eV  F+E_penalty+E_count = -164909.95150912 eV  (n_scf = 50, accepted)
ramp step   9: up U = 4.5000 eV  F+E_penalty+E_count = -164907.17175340 eV  (n_scf = 34, rejected: om_jump)
ramp step  10: up U = 4.1250 eV  F+E_penalty+E_count = -164908.55138391 eV  (n_scf = 51, accepted)
ramp step  11: up U = 4.5000 eV  F+E_penalty+E_count = -164907.17175340 eV  (n_scf = 36, rejected: om_jump)
ramp step  12: up U = 4.3125 eV  F+E_penalty+E_count = -164907.85912394 eV  (n_scf = 37, accepted)
ramp step  13: up U = 4.5000 eV  F+E_penalty+E_count = -164907.17198826 eV  (n_scf = 48, accepted)
ramp step  14: up U = 4.5400 eV  F+E_penalty+E_count = -164907.02605945 eV  (n_scf = 49, accepted)

The routes to the ground state at that U, polymorph S2. Each is named for its start, which the run is free to leave. The fillings tried have the nominal charge's count of electrons, or one within an electron of it. Where none of them beat the state that the search began with, an element's lowest filling is that state's
route                          E (eV)         gap (eV)  moments (μB)
lowest of all                  -164907.01838  0.0       O |m| 0.25 to 0.31 Fe |m| 4.04 to 4.06
each element's lowest filling  -164907.0183   0.0       O |m| 0.25 to 0.31 Fe |m| 4.04 to 4.06
Our code's search              -164907.01836  0.0       O |m| 0.25 to 0.31 Fe |m| 4.04 to 4.06
U-ramping                      -164907.01789  0.0       O |m| 0.25 to 0.31 Fe |m| 3.99 to 4.06

The state that goes on, after relaxation of the cell and atoms in r²SCAN+U+D4, polymorph S2
state      atoms  volume (Å³ an atom)  space group  E (eV)         gap (eV)  moments (μB)
filling 1  60     11.997               Cm           -164912.04784  0.0       O |m| 0.26 to 0.31 Fe |m| 4.04 to 4.07

The primitive cell to which the supercells and wavevectors below refer, and its spins, polymorph S2
a =   0.0002  -3.0021   0.0001  (Å; length 3.002)
b = -15.6804   1.5020   0.0328  (Å; length 15.752)
c =   3.8475   0.0000 -15.2996  (Å; length 15.776)
element  fractional position   moment (μB)
Fe       0.9499 0.9012 0.6102  +4.07
Fe       0.1278 0.2566 0.9188  +4.05
Fe       0.4537 0.9089 0.7797  +4.06
Fe       0.1280 0.2569 0.5852  +4.06
Fe       0.9564 0.9143 0.9477  +4.04
Fe       0.6273 0.2557 0.7513  +4.04
Fe       0.4550 0.9115 0.1119  +4.05
Fe       0.6290 0.2589 0.4182  +4.06
Fe       0.9518 0.9049 0.2757  +4.05
Fe       0.6311 0.2632 0.0876  +4.05
Fe       0.4498 0.9009 0.4423  +4.05
Fe       0.1292 0.2594 0.2530  +4.06

Collinear spin orders in r²SCAN+U, polymorph S2: the lowest 14 of 33, each against parallel spins in its own supercell (rows of the matrix on the primitive cell)
supercell    spins                     above parallel (meV a primitive cell)  gap (eV)
100/010/001  udududududud              18.783                                 0.00
100/020/001  ddddddududdddddddddddddd  20.746                                 0.00
100/010/001  uuududududud              32.648                                 0.00
100/010/001  uuuudududddd              47.566                                 0.00
100/010/001  uduuuddudddu              49.491                                 0.00
100/010/001  udduddduuuuu              50.694                                 0.00
100/010/001  uduudddudduu              52.442                                 0.00
100/010/001  ududddddduuu              54.517                                 0.00
100/010/001  uudududdudud              55.820                                 0.00
100/010/001  uuuududuudud              57.683                                 0.00
100/010/001  uuududdddudu              61.392                                 0.00
100/010/001  uuuduudddudd              61.876                                 0.00
100/010/001  uudddududuuu              76.103                                 0.00
100/010/001  udduuuddduud              125.096                                0.00

The order that is called the lowest from here on, polymorph S2
uuuuuuuuuuuu in 100/010/001

Heisenberg fit, E = −Σ J s·s′ over pairs of unit spins within 10.5 Å, polymorph S2: 33 orders, rms energy 140.085 meV, rms miss of an order that is left out 6.606 meV
pair   distance (Å)  pairs a cell  J (meV)         error (meV)
Fe–Fe  3.00–3.04     36            5.679           0.112
Fe–Fe  5.20–5.29     36            -0.678          0.140
Fe–Fe  5.50–5.69     17            0.202           0.146
Fe–Fe  5.72–5.72     1             not determined
Fe–Fe  6.00–6.08     36            -0.820          0.091
Fe–Fe  6.26–6.46     18            0.229           0.121
Fe–Fe  6.98–7.16     36            -0.113          0.085
Fe–Fe  7.94–8.14     74            0.054           0.051
Fe–Fe  8.17–8.32     32            not determined
Fe–Fe  8.38–8.38     2             not determined
Fe–Fe  8.70–8.90     18            not determined
Fe–Fe  9.01–9.12     36            not determined
Fe–Fe  9.21–9.39     36            not determined
Fe–Fe  9.76–9.93     4             not determined
Fe–Fe  9.97–10.15    12            not determined
Fe–Fe  10.17–10.37   32            not determined
Fe–Fe  10.41–10.50   35            not determined




Classical Monte Carlo on the fitted couplings, without anisotropy, polymorph S2. Those that aren't determined keep the damped fit's own values. The order parameter m is the root of the spins' share in their strongest wavevector, and the other columns are the largest cell's. χ is from the net moment's mean square with nothing subtracted, so in a cell with a net moment it grows with the cell
T (K)  m, 480 spins  m, 672 spins  m, 3840 spins  C (k_B a spin)  χ (μB/T a spin)  net moment / saturation  wavevector
13     0.876         0.886         0.874          0.94            830              0.874                    0 0 0
17.2   0.842         0.837         0.823          1.04            554              0.822                    0 0 0
21.3   0.800         0.796         0.770          1.08            392              0.769                    0 0 0
28.3   0.674         0.744         0.704          1.18            247              0.703                    0 0 0
37.6   0.604         0.634         0.539          1.57            109              0.537                    0 0 0
49.9   0.438         0.383         0.231          1.41            6.69             0.144                    0 0.25 0
61.6   0.335         0.303         0.154          1.15            0.807            0.055                    0 0.25 0
77     0.315         0.280         0.132          0.74            0.324            0.038                    0 0.25 0.75
101    0.296         0.259         0.119          0.50            0.13             0.028                    0.05 0 0.5

Peaks in that Monte Carlo, polymorph S2
spins  peak of m's variance (K)  maximum of smoothed C (K)  its height (k_B a spin)
480    27.13                     46.4                       1.54
672    43.85                     49.9                       1.57
3840   41.66                     43.3                       1.63
peak of m's variance for 8 sets of couplings drawn from the fit's errors, each cooled through half as many temperatures, 480 spins (K): 47.76, 46.3, 18.45, 4.97, 19.02, 26.06, 50.51, 19.33
their standard deviation (K): 16.92
m at the lowest temperature (2 K), from the smallest cell to the largest: 0.983, 0.983, 0.981
the largest cell's strongest wavevector at the 39 temperatures below the peak: 0 0 0 at 39
its highest m there: 0.981

The lowest order after its own relaxation in r²SCAN+U+D4, polymorph S2
state         atoms  volume (Å³ an atom)  space group  E (eV)         gap (eV)  moments (μB)
lowest order  60     11.997               Cm           -164912.04784  0.0       O |m| 0.26 to 0.31 Fe |m| 4.04 to 4.07



Our DFT code, the lowest of the runs with spin–orbit coupling, polymorph S2. Fully relativistic potentials give this energy a zero of its own.
Magnetization: |M| = 59.9685 μB,  M = (+55.4500, +0.1439, +22.8362) μB
E sigma→0 (E₀):  -164870.653754 eV
--- Hubbard shell moments (per corrected site; Tr N in electrons; μ in μ_B) ---
  shell 0 (Fe): Tr N=5.7151  μ_S=(+3.9275, +0.0102, +1.6174)  μ_L=(+0.0121, +0.0000, +0.0049)  μ=(+3.9396, +0.0102, +1.6223)
  shell 1 (Fe): Tr N=5.7195  μ_S=(+3.9201, +0.0102, +1.6143)  μ_L=(+0.0136, +0.0000, +0.0052)  μ=(+3.9336, +0.0102, +1.6195)
  shell 2 (Fe): Tr N=5.7185  μ_S=(+3.9248, +0.0102, +1.6163)  μ_L=(+0.0121, +0.0000, +0.0049)  μ=(+3.9369, +0.0102, +1.6212)
  shell 3 (Fe): Tr N=5.7209  μ_S=(+3.9206, +0.0102, +1.6145)  μ_L=(+0.0131, +0.0000, +0.0054)  μ=(+3.9337, +0.0102, +1.6199)
  shell 4 (Fe): Tr N=5.7213  μ_S=(+3.9224, +0.0102, +1.6153)  μ_L=(+0.0119, +0.0000, +0.0049)  μ=(+3.9342, +0.0102, +1.6202)
  (the other shells' lines are left out)

